# Phonons of Ge3F8 in DFT: LaYb2Ge3F19

Calculated with VASP (r²SCAN+rVV10) and phonopy.

## The displacements

| Run | Atom | Displacement (Å) | Energy above the undisplaced cell (meV) | Restoring force over displacement (eV/Å²) | Electronic steps |
| --- | --- | --- | --- | --- | --- |
| 1 | Ge 1 | 0.0000 −0.0200 0.0000 | 1.97 | 7.974 | 5 |
| 2 | Ge 1 | 0.0177 0.0092 −0.0001 | 3.26 | 12.357 | 5 |
| 3 | Ge 1 | 0.0003 0.0000 0.0200 | 2.07 | 7.820 | 5 |
| 4 | Ge 17 | 0.0000 −0.0200 0.0000 | 6.59 | 30.309 | 5 |
| 5 | Ge 17 | 0.0177 0.0092 −0.0001 | 6.80 | 31.586 | 5 |
| 6 | Ge 17 | 0.0003 0.0000 0.0200 | 8.45 | 39.324 | 5 |
| 7 | F 25 | 0.0000 −0.0200 0.0000 | 3.08 | 12.385 | 5 |
| 8 | F 25 | 0.0177 0.0092 −0.0001 | 2.75 | 10.808 | 5 |
| 9 | F 25 | 0.0003 0.0000 0.0200 | 1.54 | 6.056 | 5 |
| 10 | F 41 | 0.0000 −0.0200 0.0000 | 2.34 | 9.223 | 5 |
| 11 | F 41 | 0.0177 0.0092 −0.0001 | 2.20 | 8.000 | 5 |
| 12 | F 41 | 0.0003 0.0000 0.0200 | 1.40 | 5.880 | 5 |
| 13 | F 57 | 0.0000 −0.0200 0.0000 | 1.66 | 4.033 | 5 |
| 14 | F 57 | 0.0177 0.0092 −0.0001 | 1.86 | 7.101 | 5 |
| 15 | F 57 | 0.0003 0.0000 0.0200 | 3.67 | 16.708 | 5 |
| 16 | F 73 | 0.0000 −0.0200 0.0000 | 1.71 | 6.389 | 5 |
| 17 | F 73 | 0.0177 0.0092 −0.0001 | 2.35 | 7.552 | 5 |
| 18 | F 73 | 0.0003 0.0000 0.0200 | 1.49 | 5.276 | 5 |
| 19 | Ge 1 | 0.0000 0.0200 0.0000 | 2.12 | 7.654 | 5 |
| 20 | Ge 1 | −0.0177 −0.0092 0.0001 | 2.89 | 13.532 | 5 |
| 21 | Ge 1 | −0.0003 0.0000 −0.0200 | 2.07 | 7.841 | 5 |
| 22 | F 25 | 0.0000 0.0200 0.0000 | 2.69 | 11.525 | 5 |
| 23 | F 25 | −0.0177 −0.0092 0.0001 | 2.68 | 11.391 | 5 |
| 24 | F 25 | −0.0003 0.0000 −0.0200 | 1.85 | 6.149 | 5 |
| 25 | F 41 | 0.0000 0.0200 0.0000 | 2.29 | 9.005 | 5 |
| 26 | F 41 | −0.0177 −0.0092 0.0001 | 1.96 | 7.854 | 5 |
| 27 | F 41 | −0.0003 0.0000 −0.0200 | 1.92 | 5.772 | 5 |
| 28 | F 57 | 0.0000 0.0200 0.0000 | 0.94 | 4.015 | 5 |
| 29 | F 57 | −0.0177 −0.0092 0.0001 | 2.00 | 7.250 | 5 |
| 30 | F 57 | −0.0003 0.0000 −0.0200 | 3.69 | 15.121 | 5 |
| 31 | F 73 | 0.0000 0.0200 0.0000 | 1.87 | 6.639 | 5 |
| 32 | F 73 | −0.0177 −0.0092 0.0001 | 1.74 | 8.033 | 5 |
| 33 | F 73 | −0.0003 0.0000 −0.0200 | 1.63 | 5.103 | 5 |
| 34 | Ge 17 | 0.0000 0.0200 0.0000 | 6.59 | 30.310 | 5 |
| 35 | Ge 17 | −0.0177 −0.0092 0.0001 | 6.80 | 31.587 | 5 |
| 36 | Ge 17 | −0.0003 0.0000 −0.0200 | 8.45 | 39.325 | 5 |

## The run that the report quotes

```
       N       E                     dE             d eps       ncg     rms          rms(c)
DAV:   1    -0.714872459548E+03   -0.71487E+03   -0.10244E-05   608   0.175E-02    0.948E-03
DAV:   2    -0.714872460222E+03   -0.67476E-06   -0.63000E-06   544   0.151E-02    0.935E-03
DAV:   3    -0.714872460529E+03   -0.30693E-06   -0.32850E-06   544   0.784E-03    0.150E-02
DAV:   4    -0.714872460658E+03   -0.12835E-06   -0.23735E-06   544   0.681E-03    0.189E-02
DAV:   5    -0.714872460750E+03   -0.92143E-07   -0.15832E-06   544   0.487E-03
   1 F= -.71487246E+03 E0= -.71487246E+03  d E =-.254303E-30
```

```
  FREE ENERGIE OF THE ION-ELECTRON SYSTEM (eV)
  ---------------------------------------------------
  free  energy   TOTEN  =      -714.87246075 eV

  energy  without entropy=     -714.87246075  energy(sigma->0) =     -714.87246075
 POSITION                                       TOTAL-FORCE (eV/Angst)
 -----------------------------------------------------------------------------------
      0.80313     -8.56339      0.65622        -0.018074     -0.004294     -0.003575
      5.65976      1.54074      0.64118        -0.015808     -0.006828     -0.005446
      0.80313     -3.51132      0.65622        -0.025105     -0.039927     -0.039146
      5.65976     -3.51132      0.64118        -0.016530     -0.005602     -0.004390
      3.31562      0.98529      6.49193        -0.011533      0.000608      0.005041
      8.17224      0.98529      6.47690         0.001363     -0.008970      0.016205
      3.31562     -4.06677      6.49193        -0.012149      0.000392      0.005610
      8.17224     -4.06677      6.47690        -0.010086     -0.001122      0.007176
      4.22183     -6.59280     11.01522         0.008908     -0.000753     -0.009025
      9.07846      3.51132     11.00019         0.009575     -0.004785     -0.009545
      4.22183     -1.54074     11.01522         0.008149      0.000490     -0.007958
      9.07846     -1.54074     11.00019         0.001454     -0.041377     -0.045387
      1.70935     -6.03736      5.17950         0.024913     -0.008733      0.009291
      6.56598     -6.03736      5.16447         0.016179     -0.004001      0.002177
      1.70935     -0.98529      5.17950         0.013506     -0.000943      0.000300
      6.56598     -0.98529      5.16447         0.015570     -0.004198      0.002738
      3.59017      0.94474     11.22253        -0.004831     -0.000423      0.004976
      8.44679      0.94474     11.20749        -0.065303      0.039105     -0.050684
      3.59017     -4.10733     11.22253        -0.005383     -0.000970      0.003129
      8.44679     -4.10733     11.20749        -0.004659      0.002364      0.005309
      1.07768     -8.52283      5.38681        -0.003101      0.002280      0.014098
      5.93431      1.58130      5.37178        -0.001161      0.000437      0.014588
      1.07768     -3.47077      5.38681        -0.002701      0.004947      0.018420
      5.93431     -3.47077      5.37178        -0.002345      0.000719      0.014247
      1.43480     -5.99680      0.44891        -0.061375      0.043625     -0.074017
      6.29143     -5.99680      0.43387         0.003298      0.002371     -0.014903
      1.43480     -0.94474      0.44891         0.000530      0.006269     -0.016894
      6.29143     -0.94474      0.43387         0.002699      0.001819     -0.016735
      3.94728     -6.63336      6.28463         0.004664      0.000106     -0.007175
      8.80391      3.47077      6.26959         0.004110     -0.003852     -0.006412
      3.94728     -1.58130      6.28463         0.003490      0.000371     -0.007524
      8.80391     -1.58130      6.26959         0.004536     -0.001140     -0.002090
      0.89152      0.26922     10.06351        -0.008213      0.018058      0.005108
      5.74814      0.26922     10.04848        -0.006036      0.019952      0.005005
      0.89152     -4.78284     10.06351         0.094784      0.059529     -0.233240
      5.74814     -4.78284     10.04848        -0.007730      0.020362      0.005356
      3.23566     -7.84731      4.21276        -0.007499     -0.018990      0.013084
      8.09229      2.25681      4.19773        -0.010381     -0.018024      0.015621
      3.23566     -2.79525      4.21276        -0.008004     -0.017189      0.017548
      8.09229     -2.79525      4.19773        -0.010831     -0.019917      0.014574
      4.13345     -5.32128      1.60792         0.012195     -0.020215     -0.013481
      8.99008     -5.32128      1.59289         0.007716     -0.016954     -0.013947
      4.13345     -0.26922      1.60792         0.010481     -0.019814     -0.013150
      8.99008     -0.26922      1.59289         0.094944      0.018208     -0.220241
      1.78931     -7.30887      7.45867         0.006888      0.019824     -0.003333
      6.64593      2.79525      7.44364         0.009494      0.017485     -0.005876
      1.78931     -2.25681      7.45867         0.006431      0.017885     -0.004387
      6.64593     -2.25681      7.44364         0.008974      0.019291     -0.001470
      1.69807      0.41754      2.89945        -0.016915     -0.007241      0.003630
      6.55469      0.41754      2.88442        -0.022919     -0.003244      0.004996
      1.69807     -4.63452      2.89945        -0.009002     -0.000290      0.008649
      6.55469     -4.63452      2.88442        -0.018732     -0.006708      0.004253
      4.21055      2.10849      8.73517        -0.020905      0.008820      0.005979
      9.06718      2.10849      8.72014        -0.006413     -0.005723      0.002678
      4.21055     -2.94357      8.73517        -0.016939      0.006680      0.002980
      9.06718     -2.94357      8.72014        -0.018452      0.010744      0.007361
      3.32690     -5.46960      8.77198         0.010293      0.004657      0.000483
      8.18353     -5.46960      8.75695         0.013113      0.002044     -0.000406
      3.32690     -0.41754      8.77198         0.014496      0.001169     -0.000249
      8.18353     -0.41754      8.75695         0.021137      0.009131      0.004746
      0.81442     -7.16055      2.93627         0.024422     -0.011805     -0.001997
      5.67104     -7.16055      2.92123         0.011866     -0.002347      0.001454
      0.81442     -2.10849      2.93627         0.012439      0.004568      0.002742
      5.67104     -2.10849      2.92123         0.015841     -0.004472     -0.001549
      2.25168     -8.02710      1.96181        -0.016049      0.012496     -0.000257
      7.10830      2.07702      1.94677         0.020501     -0.010422      0.012693
      2.25168     -2.97504      1.96181        -0.034375     -0.028021     -0.020289
      7.10830     -2.97504      1.94677         0.011789      0.009893      0.011277
      4.76416      0.44901      7.79753        -0.002155      0.002279     -0.004064
      9.62079      0.44901      7.78249        -0.022034      0.009561     -0.058177
      4.76416     -4.60305      7.79753         0.002668      0.004281     -0.005426
      9.62079     -4.60305      7.78249         0.000108     -0.004362     -0.004385
      2.77329     -7.12909      9.70963         0.015335     -0.013577     -0.002045
      7.62992      2.97504      9.69459        -0.004663      0.018305      0.005869
      2.77329     -2.07702      9.70963         0.006640      0.006712     -0.003551
      7.62992     -2.07702      9.69459        -0.022934     -0.022458     -0.013889
      0.26081     -5.50107      3.87391        -0.017659      0.010607     -0.065823
      5.11743     -5.50107      3.85888        -0.001796     -0.003673     -0.008446
      0.26081     -0.44901      3.87391         0.004613     -0.003235     -0.012596
      5.11743     -0.44901      3.85888         0.002989     -0.001688     -0.009812
      0.16805     -5.05206     11.66647         0.005682     -0.060755      0.786498
      4.85663     -5.05206     -0.01503        -0.001350      0.001926      0.015687
      0.00000      0.00000      0.00000         0.009812      0.000757      0.018906
      4.85663      0.00000     -0.01503        -0.001298      0.001909      0.015688
      2.51248     -7.57809      5.83572        -0.011366      0.014415     -0.005000
      7.36911      2.52603      5.82068         0.004917     -0.000602     -0.031528
      2.51248     -2.52603      5.83572        -0.007489      0.008663     -0.005077
      7.36911     -2.52603      5.82068         0.008771     -0.006472     -0.031571
 -----------------------------------------------------------------------------------
    total drift:                               -0.001274     -0.001958      0.027039
```

## Frequencies at the wave vectors that the supercell holds, in THz

(0.500, 0.000, 0.000): 1.50 1.50 1.85 1.85 1.92 1.92 2.26 2.26 2.77 2.77 3.05 3.05 3.34 3.34 3.77 3.77 4.36 4.36 4.61 4.61 4.85 4.85 5.41 5.41 5.69 5.69 6.14 6.14 6.45 6.45 6.82 6.82 7.72 7.72 8.30 8.30 8.54 8.54 9.22 9.22 9.56 9.56 10.23 10.23 10.31 10.31 10.35 10.35 10.62 10.62 10.97 10.97 12.37 12.37 13.80 13.80 14.46 14.46 16.12 16.12 18.08 18.08 18.88 18.88 20.02 20.02

(0.250, 0.500, 0.000): 1.61 1.61 1.86 1.86 2.16 2.16 2.59 2.59 2.92 2.92 3.07 3.07 3.23 3.23 3.97 3.97 4.13 4.13 4.73 4.73 5.01 5.01 5.75 5.75 5.90 5.90 6.32 6.32 6.56 6.56 6.90 6.90 7.68 7.68 8.26 8.26 8.86 8.86 9.10 9.10 9.53 9.53 9.91 9.91 10.04 10.04 10.26 10.26 11.30 11.30 11.84 11.84 12.30 12.30 13.73 13.73 14.91 14.91 15.94 15.94 18.11 18.11 18.57 18.57 19.50 19.50
